# A shear to the peak of the stress for S1: Ce3Sc5Al8O24

Its self-consistent runs, the preliminary ones and those for corrections included. Energies and band edges depend on the program, functional, cutoff and k-points. A gap that is reported also takes in k-points off these meshes
| Program | Functional | Cutoff (eV) | Cell | Å³/atom | k-points | Energy (eV) | Band edges on its mesh (eV) | Pressure (GPa) | Largest force (eV/Å) |
| --- | --- | --- | --- | --- | --- | --- | --- | --- | --- |
| Our DFT code | r2scan+rvv10 (spin) | 500 | Ce3Sc5Al8O24 | 11.964 | 13 | −48500.73943 | 10.6447 11.5433 | 0.004 | 0.1781 |
| Our DFT code | r2scan+rvv10 (spin) | 500 | Ce3Sc5Al8O24 | 11.967 | 26 | −48500.74395 | 10.6531 11.5608 | −0.010 | 0.0098 |
| Our DFT code | r2scan+rvv10 (spin) | 500 | Ce3Sc5Al8O24 | 11.967 | 52 | −48500.74396 | 10.6531 11.5583 | −0.010 | 0.0098 |
| Our DFT code | r2scan+rvv10 (spin) | 500 | Ce3Sc5Al8O24 | 11.967 | 50 | −48500.74381 | 10.6530 11.5610 | −0.010 | 0.0097 |
| Our DFT code | r2scan+rvv10 (spin) | 500 | Ce3Sc5Al8O24 | 11.967 | 42 | −48500.72708 | 10.6546 11.5671 | −0.104 | 0.0011 |
| Our DFT code | r2scan+rvv10 (spin) | 500 | Ce3Sc5Al8O24 | 12.087 | 42 | −48500.68100 | 10.4749 11.3925 | −1.546 | 0.0004 |
| Our DFT code | r2scan+rvv10 (spin) | 500 | Ce3Sc5Al8O24 | 12.087 | 42 | −48500.69135 | 10.4827 11.4063 | −1.447 | 0.0020 |
| Our DFT code | r2scan+rvv10 (spin) | 500 | Ce3Sc5Al8O24 | 12.087 | 42 | −48500.68977 | 10.4819 11.4092 | −1.427 | 0.0005 |
| Our DFT code | r2scan+rvv10 (spin) | 500 | Ce3Sc5Al8O24 | 11.967 | 42 | −48500.71355 | 10.6387 11.5619 | −0.049 | 0.0015 |
| Our DFT code | r2scan+rvv10 (spin) | 500 | Ce3Sc5Al8O24 | 11.967 | 42 | −48500.72033 | 10.6524 11.5756 | −0.024 | 0.0011 |
| Our DFT code | r2scan+rvv10 (spin) | 500 | Ce3Sc5Al8O24 | 11.958 | 42 | −48500.72772 | 10.6701 11.5813 | 0.006 | 0.0009 |
| Our DFT code | r2scan+rvv10 (spin) | 500 | Ce3Sc5Al8O24 | 11.933 | 42 | −48500.47716 | 10.7198 11.6458 | 0.090 | 0.0009 |
| Our DFT code | r2scan+rvv10 (spin) | 500 | Ce3Sc5Al8O24 | 11.940 | 42 | −48500.47728 | 10.7085 11.6352 | −0.004 | 0.0008 |
| Our DFT code | r2scan+rvv10 (spin) | 500 | Ce3Sc5Al8O24 | 11.916 | 42 | −48499.65819 | 10.7491 11.6706 | −0.078 | 0.0112 |
| Our DFT code | r2scan+rvv10 (spin) | 500 | Ce3Sc5Al8O24 | 11.909 | 42 | −48499.65738 | 10.7594 11.6786 | 0.006 | 0.0122 |
| Our DFT code | r2scan+rvv10 (spin) | 500 | Ce3Sc5Al8O24 | 11.878 | 42 | −48498.30324 | 10.7739 11.6275 | −0.266 | 0.0079 |
| Our DFT code | r2scan+rvv10 (spin) | 500 | Ce3Sc5Al8O24 | 11.856 | 42 | −48498.29885 | 10.8015 11.6551 | −0.054 | 0.0025 |
| Our DFT code | r2scan+rvv10 (spin) | 500 | Ce3Sc5Al8O24 | 11.802 | 42 | −48496.52229 | 10.7554 11.5910 | −1.460 | 0.0059 |
| Our DFT code | r2scan+rvv10 (spin) | 500 | Ce3Sc5Al8O24 | 11.645 | 42 | −48496.59683 | 11.0063 11.7598 | −1.427 | 0.0087 |
| Our DFT code | r2scan+rvv10 (spin) | 500 | Ce3Sc5Al8O24 | 11.343 | 42 | −48496.55226 | 11.3681 12.1730 | 1.577 | 0.0052 |
| Our DFT code | r2scan+rvv10 (spin) | 500 | Ce3Sc5Al8O24 | 11.482 | 42 | −48496.65914 | 11.1564 12.0341 | −0.197 | 0.0048 |
| Our DFT code | r2scan+rvv10 (spin) | 500 | Ce3Sc5Al8O24 | 11.466 | 42 | −48496.65384 | 11.1820 12.0516 | −0.001 | 0.0112 |
| Our DFT code | r2scan+rvv10 (spin) | 500 | Ce3Sc5Al8O24 | 11.883 | 42 | −48499.04161 | 10.7864 11.6729 | 0.030 | 0.0032 |
| Our DFT code | r2scan+rvv10 (spin) | 500 | Ce3Sc5Al8O24 | 11.661 | 42 | −48497.38159 | 11.0077 11.8343 | −0.043 | 0.0059 |
| Our DFT code | r2scan+rvv10 (spin) | 500 | Ce3Sc5Al8O24 | 11.659 | 42 | −48497.37839 | 11.0090 11.8259 | 0.086 | 0.0069 |
| Our DFT code | r2scan+rvv10 (spin) | 500 | Ce3Sc5Al8O24 | 11.667 | 42 | −48497.38292 | 10.9961 11.8190 | 0.047 | 0.0047 |
| Our DFT code | r2scan+rvv10 (spin) | 500 | Ce3Sc5Al8O24 | 11.566 | 42 | −48496.99693 | 11.1415 11.9065 | −0.620 | 0.0029 |
| Our DFT code | r2scan+rvv10 (spin) | 500 | Ce3Sc5Al8O24 | 11.459 | 42 | −48496.97583 | 11.2183 12.0524 | 0.351 | 0.0053 |
| Our DFT code | r2scan+rvv10 (spin) | 500 | Ce3Sc5Al8O24 | 11.495 | 42 | −48496.99629 | 11.1698 12.0119 | −0.073 | 0.0055 |
| Our DFT code | r2scan+rvv10 (spin) | 500 | Ce3Sc5Al8O24 | 11.487 | 42 | −48496.99525 | 11.1822 12.0215 | 0.012 | 0.0095 |
